# The study of self-trapping for KNa3Li2Si2OF12: K3Na7Li8Si6O3F36

Its other runs
| Program | Run | Functional | Cutoff or basis | Atoms | k-mesh | Energy (eV) | Levels round the gap (eV) |
| --- | --- | --- | --- | --- | --- | --- | --- |
| VASP | supercell | pbesol | 420 eV | 84 | one point | −450.63043 | −0.644 −0.634 5.912 6.538 |
| VASP | supercell | r2scan+rvv10 | 420 eV | 84 | one point | −580.52932 | −1.207 −1.197 6.099 6.718 |
| VASP | supercell distorted for a carrier | pbesol | 420 eV | 84 | one point | −449.09763 | 1.607 2.283 5.863 6.513 |
| VASP | supercell distorted for a carrier | pbesol | 420 eV | 84 | one point | −449.08871 | 1.617 2.287 5.862 6.511 |
| VASP | supercell distorted for a carrier | pbesol | 420 eV | 84 | one point | −448.78941 | 0.962 1.975 5.821 6.485 |
| VASP | supercell distorted for a carrier | pbesol | 420 eV | 84 | one point | −449.07647 | 1.646 2.291 5.859 6.510 |
| VASP | supercell distorted for a carrier | pbesol | 420 eV | 84 | one point | −448.25639 | 0.804 1.679 5.824 6.468 |
| VASP | supercell distorted for a carrier | pbesol | 420 eV | 84 | one point | −448.45488 | 0.076 1.067 5.852 6.499 |
| VASP | supercell distorted for a carrier | r2scan+rvv10 | 420 eV | 84 | one point | −578.98856 | 1.136 1.759 6.056 6.693 |
| VASP | supercell | pbesol | 420 eV | 84 | one point | −450.62882 | −0.637 −0.624 5.913 6.538 |
| VASP | supercell distorted for a carrier | pbesol | 420 eV | 84 | one point | −449.83740 | 0.740 0.753 5.889 6.574 |
| VASP | supercell distorted for a carrier | pbesol | 420 eV | 84 | one point | −449.91946 | 0.679 0.693 5.889 6.566 |
| VASP | supercell distorted for a carrier | r2scan+rvv10 | 420 eV | 84 | one point | −579.83704 | 0.119 0.131 6.082 6.738 |
